# Band alignment by G₀W₀ for S5: KLuBr4

Its self-consistent runs, the preliminary ones and those for corrections included. Energies and band edges depend on the cutoff and k-points, and different programs and functionals share no zero. A gap that is reported also takes in k-points off these meshes
| Program | Functional | Cutoff (eV) | Cell | Å³/atom | k-points | Energy (eV) | Band edges on its mesh (eV) | Pressure (GPa) | Largest force (eV/Å) |
| --- | --- | --- | --- | --- | --- | --- | --- | --- | --- |
| Our DFT code | r2scan+rvv10 | 500 | K2Lu2Br8 | 33.169 | 19 | −54921.67135 | 2.4934 7.1477 | −0.204 | 0.0490 |
| Our DFT code | r2scan+rvv10 | 500 | K2Lu2Br8 | 33.169 | 51 | −54921.67151 | 2.4934 7.1393 | −0.205 | 0.0491 |
| Our DFT code | r2scan+rvv10 | 500 | K2Lu2Br8 | 33.169 | 19 | −54921.67135 | 2.4934 7.1477 |  |  |
| Our DFT code | r2scan+rvv10 | 500 | Br16K4Lu4 | 69.785 | 4 | −109842.23580 | −2.5640 2.2118 | 0.012 | 0.0254 |
| Our DFT code | r2scan+rvv10 | 500 | Br16K4Lu4 | 69.785 | 5 | −109842.23616 | −2.5642 2.2086 | 0.012 | 0.0255 |
| Our DFT code | r2scan+rvv10 | 500 | K2Lu2Br8 | 33.169 | 19 | −54921.67133 | 2.4934 7.1652 | −0.204 | 0.0490 |
| Our DFT code | r2scan+rvv10 | 500 | Br16K4Lu4 | 71.310 | 4 | −109841.86910 | −2.3631 2.4385 | −0.054 | 0.0094 |
| Our DFT code | r2scan+rvv10 | 500 | Br16K4Lu4 | 71.310 | 5 | −109841.87182 | −2.3633 2.4437 | −0.055 | 0.0096 |
| Our DFT code | r2scan+rvv10 | 500 | K2Lu2Br8 | 33.169 | 19 | −54921.67134 | 2.4934 7.1696 | −0.204 | 0.0490 |
| Our DFT code | r2scan+rvv10 | 500 | Br16K4Lu4 | 59.219 | 5 | −109842.24839 | −1.3443 3.3145 | −0.022 | 0.0097 |
| Our DFT code | r2scan+rvv10 | 500 | K2Lu2Br8 | 33.169 | 14 | −54921.67112 | 2.4934 7.1804 | −0.204 | 0.0490 |
| Our DFT code | r2scan+rvv10 | 500 | Br24K6Lu6 | 67.839 | 4 | −164762.61657 | −2.3942 2.4201 | −0.043 | 0.0162 |
| Our DFT code | r2scan+rvv10 | 500 | K2Lu2Br8 | 33.169 | 16 | −54921.67131 | 2.4934 7.1467 | −0.204 | 0.0491 |
| Our DFT code | r2scan+rvv10 | 500 | Br24K6Lu6 | 57.580 | 4 | −164763.91398 | −1.5949 3.1649 | −0.014 | 0.0880 |
| Our DFT code | r2scan+rvv10 | 500 | Br24K6Lu6 | 57.580 | 5 | −164763.91457 | −1.5950 3.1577 | −0.015 | 0.0880 |
| Our DFT code | r2scan+rvv10 | 500 | K2Lu2Br8 | 33.169 | 10 | −54921.67078 | 2.4935 7.1834 | −0.203 | 0.0490 |
| VASP | r2scan+rvv10 | 600 | K2Lu2Br8 | 33.169 | 19 | −220.07043 |  | −0.026 | 0.0084 |

Further known sources of error: a numerical error that none of the above covers.
